# A shear to the peak of the stress for S43: K2CrPdO5

Its self-consistent runs, the preliminary ones and those for corrections included. Energies and band edges depend on the cutoff and k-points, and different programs and functionals share no zero. A gap that is reported also takes in k-points off these meshes
| Program | Functional | Cutoff (eV) | Cell | Å³/atom | k-points | Energy (eV) | Band edges on its mesh (eV) | Pressure (GPa) | Largest force (eV/Å) |
| --- | --- | --- | --- | --- | --- | --- | --- | --- | --- |
| Our DFT code | r2scan+rvv10 | 500 | K8Pd4Cr4O20 | 15.039 | 10 | −65172.99744 | 6.8061 7.8437 | 0.006 | 0.0084 |
| Our DFT code | r2scan+rvv10 | 500 | K8Pd4Cr4O20 | 15.039 | 30 | −65172.99743 | 6.8170 7.8425 | 0.006 | 0.0084 |
| Our DFT code | r2scan+rvv10 | 500 | K8Pd4Cr4O20 | 15.039 | 14 | −65172.99183 | 6.8171 7.8584 | 0.020 | 0.0017 |
| Our DFT code | r2scan+rvv10 | 500 | K8Pd4Cr4O20 | 15.190 | 14 | −65172.98032 | 6.7086 7.7553 | −0.384 | 0.0015 |
| Our DFT code | r2scan+rvv10 | 500 | K8Pd4Cr4O20 | 15.190 | 14 | −65172.96905 | 6.7002 7.7427 | −0.581 | 0.0019 |
| Our DFT code | r2scan+rvv10 | 500 | K8Pd4Cr4O20 | 15.190 | 14 | −65172.98388 | 6.7058 7.7540 | −0.284 | 0.0004 |
| Our DFT code | r2scan+rvv10 | 500 | K8Pd4Cr4O20 | 15.048 | 14 | −65172.99192 | 6.8108 7.8526 | 0.000 | 0.0005 |
| Our DFT code | r2scan+rvv10 | 500 | K8Pd4Cr4O20 | 15.075 | 14 | −65172.90737 | 6.7980 7.8357 | 0.012 | 0.0006 |
| Our DFT code | r2scan+rvv10 | 500 | K8Pd4Cr4O20 | 15.083 | 14 | −65172.90740 | 6.7913 7.8299 | −0.002 | 0.0005 |
| Our DFT code | r2scan+rvv10 | 500 | K8Pd4Cr4O20 | 15.128 | 14 | −65172.64769 | 6.7767 7.8039 | 0.065 | 0.0006 |
| Our DFT code | r2scan+rvv10 | 500 | K8Pd4Cr4O20 | 15.163 | 14 | −65172.64779 | 6.7483 7.7786 | −0.004 | 0.0015 |
| Our DFT code | r2scan+rvv10 | 500 | K8Pd4Cr4O20 | 15.243 | 14 | −65172.25730 | 6.7257 7.7367 | 0.109 | 0.0005 |
| Our DFT code | r2scan+rvv10 | 500 | K8Pd4Cr4O20 | 15.287 | 14 | −65172.25637 | 6.6891 7.7028 | −0.007 | 0.0012 |
| Our DFT code | r2scan+rvv10 | 500 | K8Pd4Cr4O20 | 15.412 | 14 | −65171.79245 | 6.6431 7.6434 | 0.228 | 0.0010 |
| Our DFT code | r2scan+rvv10 | 500 | K8Pd4Cr4O20 | 15.494 | 14 | −65171.79746 | 6.5852 7.5865 | 0.038 | 0.0020 |
| Our DFT code | r2scan+rvv10 | 500 | K8Pd4Cr4O20 | 15.514 | 14 | −65171.80061 | 6.5726 7.5743 | −0.003 | 0.0009 |
| Our DFT code | r2scan+rvv10 | 500 | K8Pd4Cr4O20 | 15.742 | 14 | −65171.33660 | 6.4498 7.4292 | 0.175 | 0.0022 |
| Our DFT code | r2scan+rvv10 | 500 | K8Pd4Cr4O20 | 15.742 | 21 | −65171.33662 | 6.4498 7.4215 | 0.175 | 0.0022 |
| Our DFT code | r2scan+rvv10 | 500 | K8Pd4Cr4O20 | 15.885 | 21 | −65171.37834 | 6.3701 7.3186 | 0.011 | 0.0006 |
| Our DFT code | r2scan+rvv10 | 500 | K8Pd4Cr4O20 | 15.940 | 21 | −65171.39566 | 6.3468 7.2707 | −0.012 | 0.0004 |
| Our DFT code | r2scan+rvv10 | 500 | K8Pd4Cr4O20 | 15.977 | 21 | −65171.41787 | 6.3447 7.2014 | −0.155 | 0.0006 |
| Our DFT code | r2scan+rvv10 | 500 | K8Pd4Cr4O20 | 16.105 | 21 | −65171.49673 | 6.2693 7.1092 | −0.365 | 0.0012 |
| Our DFT code | r2scan+rvv10 | 500 | K8Pd4Cr4O20 | 15.961 | 21 | −65171.51214 | 6.3645 7.1996 | −0.094 | 0.0018 |
| Our DFT code | r2scan+rvv10 | 500 | K8Pd4Cr4O20 | 15.874 | 21 | −65171.50667 | 6.4229 7.2528 | −0.004 | 0.0011 |
| Our DFT code | r2scan+rvv10 | 500 | K8Pd4Cr4O20 | 15.401 | 14 | −65172.03290 | 6.6312 7.6378 | −0.040 | 0.0006 |
| Our DFT code | r2scan+rvv10 | 500 | K8Pd4Cr4O20 | 15.385 | 14 | −65172.03204 | 6.6418 7.6479 | −0.009 | 0.0011 |
| Our DFT code | r2scan+rvv10 | 500 | K8Pd4Cr4O20 | 15.627 | 14 | −65171.56590 | 6.5112 7.5063 | 0.075 | 0.0015 |
| Our DFT code | r2scan+rvv10 | 500 | K8Pd4Cr4O20 | 15.627 | 21 | −65171.56585 | 6.5111 7.5083 | 0.075 | 0.0016 |
| Our DFT code | r2scan+rvv10 | 500 | K8Pd4Cr4O20 | 15.684 | 21 | −65171.57744 | 6.4772 7.4723 | 0.007 | 0.0008 |
| Our DFT code | r2scan+rvv10 | 500 | K8Pd4Cr4O20 | 15.695 | 21 | −65171.57974 | 6.4709 7.4650 | −0.001 | 0.0020 |
| Our DFT code | r2scan+rvv10 | 500 | K8Pd4Cr4O20 | 15.604 | 14 | −65171.68917 | 6.5222 7.5219 | −0.009 | 0.0019 |
| Our DFT code | r2scan+rvv10 | 500 | K8Pd4Cr4O20 | 15.604 | 21 | −65171.68925 | 6.5221 7.5222 | −0.009 | 0.0020 |
